# Thermodynamic integration for F2-1: K3AgSe2O6

Its self-consistent runs, the preliminary ones and those for corrections included. Energies and band edges depend on the cutoff and k-points, and different programs and functionals share no zero
| Program | Functional | Cutoff (eV) | Cell | Å³/atom | k-points | Energy (eV) | Pressure (GPa) | Largest force (eV/Å) |
| --- | --- | --- | --- | --- | --- | --- | --- | --- |
| VASP | r2scan+rvv10 | 600 | K9Ag3Se6O18 | 17.364 | 10 | −367.99327 | 0.030 | 0.0396 |
| VASP | r2scan+rvv10 | 600 | K18Ag6Se12O36 | 21.440 | 3 | −716.00758 | −2.149 | 5.6856 |
| VASP | r2scan+rvv10 | 600 | K18Ag6Se12O36 | 27.113 | 3 | −703.74083 | −0.467 | 8.2115 |
| VASP | r2scan+rvv10 | 600 | K18Ag6Se12O36 | 25.570 | 3 | −710.04238 | −1.690 | 7.0633 |
| VASP | r2scan+rvv10 | 600 | K18Ag6Se12O36 | 18.299 | 3 | −729.74617 | −0.131 | 4.7135 |
| VASP | r2scan+rvv10 | 600 | K18Ag6Se12O36 | 23.249 | 3 | −710.53524 | −1.479 | 7.2249 |
| VASP | r2scan+rvv10 | 600 | K18Ag6Se12O36 | 22.231 | 3 | −715.73982 | −1.086 | 5.7350 |
| VASP | r2scan+rvv10 | 600 | K18Ag6Se12O36 | 28.741 | 3 | −698.12813 | −1.045 | 7.2444 |
| VASP | r2scan+rvv10 | 600 | K18Ag6Se12O36 | 24.376 | 3 | −711.95551 | −0.453 | 9.1424 |
| VASP | r2scan+rvv10 | 600 | K18Ag6Se12O36 | 22.419 | 3 | −715.51482 | −0.343 | 5.5261 |
| VASP | r2scan+rvv10 | 600 | K18Ag6Se12O36 | 23.527 | 3 | −714.01488 | −1.573 | 5.3498 |
| VASP | r2scan+rvv10 | 600 | K18Ag6Se12O36 | 19.133 | 3 | −729.03313 | −2.107 | 4.1802 |
| VASP | r2scan+rvv10 | 600 | K18Ag6Se12O36 | 19.702 | 3 | −721.91911 | −0.312 | 6.6167 |
| VASP | r2scan+rvv10 | 600 | K18Ag6Se12O36 | 27.574 | 3 | −705.52617 | −1.355 | 8.2565 |
